# Phonons of Mo3XeO9 in DFT: MoXeO3

Calculated with VASP (r²SCAN+rVV10) and phonopy.

## The displacements

| Run | Atom | Displacement (Å) | Energy above the undisplaced cell (meV) | Restoring force over displacement (eV/Å²) | Electronic steps |
| --- | --- | --- | --- | --- | --- |
| 1 | O 1 | 0.0169 0.0107 0.0000 | 4.82 | 15.909 | 9 |
| 2 | O 1 | 0.0000 0.0097 0.0175 | 3.07 | 15.771 | 11 |
| 3 | O 5 | 0.0000 0.0200 0.0000 | 2.77 | 6.220 | 9 |
| 4 | O 5 | 0.0000 0.0097 0.0175 | 4.61 | 15.563 | 9 |
| 5 | O 5 | 0.0200 0.0000 0.0000 | 6.35 | 24.912 | 9 |
| 6 | O 9 | 0.0000 0.0200 0.0000 | 2.80 | 5.934 | 9 |
| 7 | O 9 | 0.0000 0.0097 0.0175 | 3.92 | 11.856 | 9 |
| 8 | O 9 | 0.0200 0.0000 0.0000 | 7.16 | 28.173 | 9 |
| 9 | O 17 | 0.0000 0.0200 0.0000 | 2.75 | 6.288 | 9 |
| 10 | O 17 | 0.0000 0.0097 0.0175 | 7.21 | 28.847 | 9 |
| 11 | O 17 | 0.0200 0.0000 0.0000 | 3.15 | 8.515 | 9 |
| 12 | O 25 | 0.0000 0.0200 0.0000 | 10.06 | 45.155 | 9 |
| 13 | O 25 | 0.0000 0.0097 0.0175 | 4.47 | 15.189 | 9 |
| 14 | O 25 | 0.0200 0.0000 0.0000 | 2.71 | 5.094 | 9 |
| 15 | Mo 37 | 0.0000 0.0200 0.0000 | 12.02 | 49.768 | 9 |
| 16 | Mo 37 | 0.0000 0.0097 0.0175 | 11.13 | 46.908 | 9 |
| 17 | Mo 37 | 0.0200 0.0000 0.0000 | 8.76 | 36.575 | 9 |
| 18 | Mo 45 | 0.0169 0.0107 0.0000 | 10.92 | 47.979 | 9 |
| 19 | Mo 45 | 0.0000 0.0097 0.0175 | 8.00 | 41.379 | 11 |
| 20 | Xe 49 | 0.0169 0.0107 0.0000 | 2.08 | 2.788 | 9 |
| 21 | Xe 49 | 0.0000 0.0097 0.0175 | 0.50 | 2.863 | 11 |
| 22 | O 1 | −0.0169 −0.0107 0.0000 | 4.60 | 16.074 | 9 |
| 23 | O 1 | 0.0000 −0.0097 −0.0175 | 3.12 | 16.062 | 11 |
| 24 | O 5 | 0.0000 −0.0200 0.0000 | 2.74 | 6.289 | 9 |
| 25 | O 5 | 0.0000 −0.0097 −0.0175 | 4.53 | 15.090 | 9 |
| 26 | O 5 | −0.0200 0.0000 0.0000 | 6.73 | 25.362 | 9 |
| 27 | O 9 | 0.0000 −0.0200 0.0000 | 2.61 | 6.071 | 9 |
| 28 | O 9 | 0.0000 −0.0097 −0.0175 | 3.88 | 12.114 | 9 |
| 29 | O 9 | −0.0200 0.0000 0.0000 | 6.71 | 26.112 | 9 |
| 30 | O 17 | 0.0000 −0.0200 0.0000 | 2.76 | 6.230 | 9 |
| 31 | O 17 | 0.0000 −0.0097 −0.0175 | 7.70 | 30.667 | 9 |
| 32 | O 17 | −0.0200 0.0000 0.0000 | 3.28 | 8.557 | 9 |
| 33 | O 25 | 0.0000 −0.0200 0.0000 | 10.22 | 41.125 | 9 |
| 34 | O 25 | 0.0000 −0.0097 −0.0175 | 4.60 | 15.043 | 9 |
| 35 | O 25 | −0.0200 0.0000 0.0000 | 2.36 | 5.125 | 9 |
| 36 | Mo 37 | 0.0000 −0.0200 0.0000 | 11.88 | 54.723 | 9 |
| 37 | Mo 37 | 0.0000 −0.0097 −0.0175 | 10.22 | 44.735 | 9 |
| 38 | Mo 37 | −0.0200 0.0000 0.0000 | 9.30 | 38.664 | 9 |
| 39 | Mo 45 | −0.0169 −0.0107 0.0000 | 11.36 | 48.327 | 9 |
| 40 | Mo 45 | 0.0000 −0.0097 −0.0175 | 8.53 | 42.142 | 11 |
| 41 | Xe 49 | −0.0169 −0.0107 0.0000 | 2.05 | 2.769 | 9 |
| 42 | Xe 49 | 0.0000 −0.0097 −0.0175 | 0.47 | 2.852 | 11 |

## The run that the report quotes

```
DAV:   3    -0.721275578782E+03    0.55660E+00   -0.13298E+00  7992   0.672E+00    0.137E+00
DAV:   4    -0.721284778759E+03   -0.92000E-02   -0.22757E-01  7616   0.149E+00    0.500E-01
DAV:   5    -0.721284606542E+03    0.17222E-03   -0.93781E-03  8112   0.534E-01    0.242E-01
DAV:   6    -0.721284704821E+03   -0.98279E-04   -0.12681E-03  7992   0.201E-01    0.955E-02
DAV:   7    -0.721284603624E+03    0.10120E-03   -0.53096E-04  7560   0.126E-01    0.421E-02
DAV:   8    -0.721284604032E+03   -0.40812E-06   -0.85510E-05  7816   0.412E-02    0.272E-02
DAV:   9    -0.721284603425E+03    0.60708E-06   -0.86666E-06  6136   0.139E-02
   1 F= -.72128460E+03 E0= -.72128460E+03  d E =-.188581E-32
```

```
  FREE ENERGIE OF THE ION-ELECTRON SYSTEM (eV)
  ---------------------------------------------------
  free  energy   TOTEN  =      -721.28460343 eV

  energy  without entropy=     -721.28460343  energy(sigma->0) =     -721.28460343
 POSITION                                       TOTAL-FORCE (eV/Angst)
 -----------------------------------------------------------------------------------
      0.00000      8.10863      6.35539        -0.000727     -0.010929      0.006944
      0.00000      4.07222      6.35539         0.001223     -0.010461      0.006283
      6.33727      4.00060      2.70607        -0.001181      0.014378      0.004978
      6.33727      8.03702      2.70607        -0.002634      0.007450      0.002882
      1.38460     10.12184      5.12043         0.010634     -0.001850     -0.002025
      1.38460      6.08542      5.12043         0.005177      0.000186      0.001144
      4.95266      1.98740      1.47111        -0.012547      0.002646     -0.002358
      4.95266      6.02381      1.47111        -0.011340      0.000902     -0.001559
      1.32852      2.06310      0.43763        -0.006119     -0.005521     -0.000023
      1.32852      6.09951      0.43763        -0.007248     -0.005404     -0.001367
      5.00875     10.04614      4.08695         0.002200      0.005210      0.002240
      5.00875      6.00973      4.08695         0.001961      0.005751      0.002267
      7.66579     10.04614      4.08695         0.064339     -0.063379      0.020329
      7.66579      6.00973      4.08695        -0.019459      0.024997     -0.007934
     11.34602      2.06310      0.43763         0.011138     -0.005064     -0.002522
     11.34602      6.09951      0.43763         0.007256     -0.005447      0.001960
      9.05436     10.06456      6.47830         0.023012     -0.074286     -0.063285
      9.05436      6.02815      6.47830         0.005166      0.020934      0.029098
      9.95744      2.04467      2.82898        -0.017610     -0.044827      0.053505
      9.95744      6.08108      2.82898        -0.001398      0.012101      0.013223
      2.71709      2.04467      2.82898         0.002444     -0.000659      0.006261
      2.71709      6.08108      2.82898         0.002333     -0.000219      0.006756
      3.62018     10.06456      6.47830        -0.002533     -0.000079      0.006906
      3.62018      6.02815      6.47830        -0.003190      0.000974      0.006950
      3.22472      4.02017      4.65578        -0.009446      0.019242     -0.005619
      3.22472      8.05658      4.65578        -0.009234      0.017645     -0.005506
      3.11255      8.08907      1.00646         0.008389     -0.018735     -0.005226
      3.11255      4.05266      1.00646         0.009174     -0.018860     -0.005682
      9.56199      8.08907      1.00646        -0.009426     -0.018145     -0.001374
      9.56199      4.05266      1.00646        -0.006900     -0.019359     -0.004578
      9.44982      4.02017      4.65578         0.002209      0.128545     -0.001262
      9.44982      8.05658      4.65578         0.055001     -0.772896     -0.030142
     11.28993     10.12184      5.12043        -0.052117     -0.043023     -0.008949
     11.28993      6.08542      5.12043        -0.007693      0.013014     -0.002013
      7.72187      1.98740      1.47111         0.008027      0.000731     -0.001682
      7.72187      6.02381      1.47111         0.007885      0.001510      0.000327
      9.32452      9.74504      4.72459        -0.066531      1.074204      0.039433
      9.32452      5.72863      4.72459         0.022290     -0.255950     -0.019830
      9.68729      2.34420      1.07526        -0.015901      0.018116      0.000757
      9.68729      6.38061      1.07526        -0.014974      0.017807     -0.043222
      2.98725      2.34420      1.07526         0.009386      0.021186     -0.004823
      2.98725      6.38061      1.07526         0.010122      0.021202     -0.006338
      3.35002      9.76504      4.72459        -0.006220     -0.019133     -0.006196
      3.35002      5.72863      4.72459        -0.002933     -0.022228     -0.007738
      0.00000     10.43377      6.22416        -0.010693      0.023258      0.002038
      0.00000      6.39735      6.22416         0.005564      0.012128      0.007920
      6.33727      1.67547      2.57484         0.015672     -0.018897      0.014787
      6.33727      5.71188      2.57484         0.005250     -0.023624      0.006113
      0.00000      8.20154      2.78356         0.002745     -0.001614     -0.001682
      0.00000      4.16513      2.78356        -0.000751     -0.001575      0.000442
      6.33727      3.90770      6.43288         0.004168     -0.001636     -0.002666
      6.33727      7.94411      6.43288        -0.003961     -0.000316      0.002056
 -----------------------------------------------------------------------------------
    total drift:                                0.000143     -0.000115     -0.001108
```

## Frequencies at the wave vectors that the supercell holds, in THz

(0.500, 0.500, 0.000): 2.13 2.13 2.17 2.17 2.45 2.45 2.55 2.55 2.93 2.93 3.82 3.82 4.02 4.02 4.34 4.34 4.35 4.35 5.14 5.14 5.27 5.27 6.04 6.04 6.05 6.05 6.58 6.58 7.07 7.07 7.17 7.17 8.32 8.32 8.64 8.64 8.86 8.86 10.10 10.10 10.59 10.59 10.84 10.84 11.25 11.25 11.49 11.49 11.88 11.88 11.90 11.90 12.25 12.25 13.23 13.23 13.47 13.47 13.73 13.73 18.35 18.35 20.30 20.30 21.19 21.19 23.24 23.24 25.00 25.00 25.84 25.84 30.17 30.17 30.28 30.28 30.32 30.32

Further known sources of error: the phonons' missing dipole–dipole term.
